# A swap for YbPbSeN: Yb4Pb3Se3N12

Its self-consistent runs, the preliminary ones and those for corrections included. Energies and band edges depend on the program, functional, cutoff and k-points. A gap that is reported also takes in k-points off these meshes. This build of our DFT code has its own zero of energy, so its totals and levels can't be compared with an earlier build's, and its gaps can differ too
| Program | Functional | Cutoff (eV) | Cell | Å³/atom | k-points | Energy (eV) | Band edges on its mesh (eV) | Pressure (GPa) | Largest force (eV/Å) |
| --- | --- | --- | --- | --- | --- | --- | --- | --- | --- |
| Our DFT code | r2scan+rvv10 (spin) | 500 | Pb4Yb4N4Se4 | 21.173 | 18 | −69.55301 | −4.9654 −4.9467 | −0.545 | 0.1742 |
| Our DFT code | r2scan+rvv10 (spin) | 500 | Pb4Yb4N4Se4 | 21.073 | 43 | −69.54784 |  | −0.003 | 0.0003 |
| Our DFT code | r2scan+rvv10 (spin) | 500 | Pb4Yb4N4Se4 | 21.073 | 80 | −69.54430 |  | 0.009 | 0.0098 |
| Our DFT code | r2scan+rvv10 (spin) | 500 | Yb12Pb12N12Se12 | 21.073 | 8 | −207.71294 |  | −0.005 | 0.0142 |
| Our DFT code | r2scan+rvv10 (spin) | 500 | Yb12Pb12N12Se12 | 21.073 | 8 | −207.70553 |  | −0.003 | 0.0577 |
| Our DFT code | r2scan+rvv10 (spin) | 500 | Yb12Pb12N12Se12 | 21.073 | 8 | −207.69662 |  | −0.014 | 0.0101 |
| Our DFT code | r2scan+rvv10 (spin) | 500 | Yb12Pb12N12Se12 | 21.073 | 8 | −207.69107 |  | −0.018 | 0.1542 |
| Our DFT code | r2scan+rvv10 (spin) | 500 | Pb4Yb4N4Se4 | 21.073 | 218 | −69.54356 |  | −0.006 | 0.0287 |
| Our DFT code | r2scan+rvv10 (spin) | 500 | Pb4Yb4N4Se4 | 21.073 | 80 | −69.54430 |  |  |  |
| Our DFT code | r2scan+rvv10 (spin) | 500 | Pb4Yb4N4Se4 | 21.073 | 28 | −69.54570 |  | −0.003 | 0.0240 |
| Our DFT code | r2scan+rvv10 (spin) | 500 | Yb12Pb12N12Se12 | 21.073 | 46 | −207.70568 |  | −0.002 | 0.0531 |
| Our DFT code | r2scan+rvv10 (spin) | 500 | Yb12Pb12N12Se12 | 21.073 | 46 | −207.68872 |  | −0.017 | 0.1550 |
| Our DFT code | r2scan+rvv10 (spin) | 500 | Pb12Yb12N12Se12 | 21.073 | 8 | −208.63587 |  | −0.017 | 0.0094 |
